# Phonons of ScF3 in DFT: SmMgScInF11

Calculated with VASP (r²SCAN+rVV10) and phonopy.

## The displacements

| Run | Atom | Displacement (Å) | Energy above the undisplaced cell (meV) | Restoring force over displacement (eV/Å²) | Electronic steps |
| --- | --- | --- | --- | --- | --- |
| 1 | F 1 | −0.0200 0.0000 0.0000 | 4.70 | 9.054 | 10 |
| 2 | F 1 | 0.0000 −0.0109 0.0168 | 4.82 | 9.616 | 10 |
| 3 | Sc 49 | 0.0000 −0.0109 0.0168 | 6.90 | 19.927 | 10 |
| 4 | F 1 | 0.0200 0.0000 0.0000 | 4.83 | 9.437 | 10 |
| 5 | F 1 | 0.0000 0.0109 −0.0168 | 4.95 | 10.055 | 10 |
| 6 | Sc 49 | 0.0000 0.0109 −0.0168 | 6.90 | 19.925 | 10 |

## The run that the report quotes

```
DAV:   4    -0.625907833841E+03   -0.10784E-01   -0.30334E-01  1168   0.301E+00    0.866E-01
DAV:   5    -0.625889052011E+03    0.18782E-01   -0.10684E-01  1176   0.180E+00    0.197E-01
DAV:   6    -0.625889378042E+03   -0.32603E-03   -0.99571E-03  1040   0.590E-01    0.124E-01
DAV:   7    -0.625889128635E+03    0.24941E-03   -0.63410E-04  1120   0.180E-01    0.605E-02
DAV:   8    -0.625889059533E+03    0.69101E-04   -0.35775E-04  1160   0.786E-02    0.102E-02
DAV:   9    -0.625889045845E+03    0.13688E-04   -0.44987E-05  1144   0.386E-02    0.232E-03
DAV:  10    -0.625889045293E+03    0.55212E-06   -0.30625E-06   520   0.139E-02
   1 F= -.62588905E+03 E0= -.62588905E+03  d E =-.300903E-30
```

```
  FREE ENERGIE OF THE ION-ELECTRON SYSTEM (eV)
  ---------------------------------------------------
  free  energy   TOTEN  =      -625.88904529 eV

  energy  without entropy=     -625.88904529  energy(sigma->0) =     -625.88904529
 POSITION                                       TOTAL-FORCE (eV/Angst)
 -----------------------------------------------------------------------------------
     -9.51621     -4.32061      5.87970        -0.002910     -0.003411     -0.002758
     -6.88307     -8.88134      5.87970        -0.012415      0.002665     -0.010662
     -1.61679     -8.88134      5.87970        -0.003419      0.007097     -0.014373
     -4.24993     -4.32061      5.87970        -0.001111     -0.002772     -0.002528
     -6.88307     -5.84085      1.17594         0.008030     -0.004454      0.006177
     -9.51621     -1.28012      1.17594        -0.000093     -0.000946      0.001832
     -4.24993     -1.28012      1.17594        -0.000554     -0.000328      0.005194
     -1.61679     -5.84085      1.17594         0.031859     -0.083604      0.064014
     -1.61679    -12.40208      5.87970         0.000939     -0.001000     -0.004700
     -4.24993     -7.84135      5.87970         0.003263      0.011617     -0.013422
      1.01635     -7.84135      5.87970         0.005522      0.009711     -0.008603
      3.64949    -12.40208      5.87970        -0.001746      0.001940     -0.002415
     -4.24993     -4.80086      1.17594        -0.053138     -0.001631      0.047151
     -1.61679     -9.36159      1.17594        -0.002737      0.007239      0.001322
      3.64949     -9.36159      1.17594        -0.001597      0.003874      0.002610
      1.01635     -4.80086      1.17594        -0.014510     -0.004212      0.009254
     -4.66584    -10.64171      5.87970        -0.001427     -0.011212     -0.013694
     -7.29898     -6.08098      5.87970         0.003848     -0.000412     -0.002784
     -2.03270     -6.08098      5.87970         0.003992      0.001929     -0.004005
      0.60044    -10.64171      5.87970         0.006927     -0.006979     -0.009572
     -7.29898     -3.04049      1.17594         0.004166     -0.000542      0.002196
     -4.66584     -7.60122      1.17594         0.009628      0.014086      0.005858
      0.60044     -7.60122      1.17594        -0.001849      0.013230      0.006740
     -2.03270     -3.04049      1.17594         0.007805     -0.004240      0.018193
     -3.64949     -9.36159      8.23158         0.026262     -0.070664      0.056800
     -1.01635    -13.92233      8.23158         0.001864      0.003774      0.005518
      4.24993    -13.92233      8.23158         0.002171      0.003176      0.002025
      1.61679     -9.36159      8.23158         0.010390     -0.000204      0.006374
     -1.01635    -10.88184      3.52782         0.001119      0.001469     -0.002365
     -3.64949     -6.32110      3.52782        -0.000954      0.011247     -0.014223
      1.61679     -6.32110      3.52782        -0.010146      0.006854     -0.010506
      4.24993    -10.88184      3.52782        -0.000449      0.000776     -0.002438
     -6.28263    -10.40159      8.23158        -0.011359     -0.010505      0.009368
     -8.91577     -5.84085      8.23158         0.001351     -0.002614      0.002976
     -3.64949     -5.84085      8.23158         0.000406      0.000878      0.001548
     -1.01635    -10.40159      8.23158        -0.045196     -0.007815      0.044971
     -8.91577     -2.80036      3.52782         0.001403     -0.004453     -0.002216
     -6.28263     -7.36110      3.52782         0.008669      0.003360     -0.008374
     -1.01635     -7.36110      3.52782         0.006336      0.005357     -0.013234
     -3.64949     -2.80036      3.52782         0.004039     -0.007479     -0.004372
     -3.23358    -12.16196      8.23158         0.000619     -0.003912      0.019496
     -5.86672     -7.60122      8.23158        -0.009306      0.012516      0.007064
     -0.60044     -7.60122      8.23158         0.001997      0.013487      0.006276
      2.03270    -12.16196      8.23158        -0.003294     -0.001156      0.002611
     -5.86672     -4.56073      3.52782        -0.000636     -0.007641     -0.009147
     -3.23358     -9.12147      3.52782        -0.003464      0.001443     -0.003511
      2.03270     -9.12147      3.52782        -0.003795     -0.000839     -0.002262
     -0.60044     -4.56073      3.52782        -0.009121     -0.011929     -0.013439
     -2.63314     -4.57159      0.01680        -0.000306      0.209043     -0.339425
     -5.26628      0.00000      0.00000         0.004884     -0.021989     -0.016830
      0.00000      0.00000      0.00000        -0.007464     -0.018543     -0.016608
      2.63314     -4.56073      0.00000         0.002453      0.011333     -0.023279
     -5.26628     -3.04049      4.70376        -0.005582      0.012235      0.019063
     -2.63314     -7.60122      4.70376        -0.002858     -0.020905      0.034405
      2.63314     -7.60122      4.70376         0.000069     -0.009548      0.017954
      0.00000     -3.04049      4.70376         0.008424      0.017247      0.019006
     -5.26628     -9.12147      7.05564         0.063308     -0.012583      0.041574
     -7.89942     -4.56073      7.05564        -0.001664      0.012495     -0.002627
     -2.63314     -4.56073      7.05564        -0.000888     -0.002035      0.002478
      0.00000     -9.12147      7.05564        -0.039416     -0.028163      0.031759
     -7.89942     -1.52024      2.35188        -0.001064     -0.002156      0.002350
     -5.26628     -6.08098      2.35188        -0.039754     -0.028334      0.031498
      0.00000     -6.08098      2.35188         0.063979     -0.012699      0.041759
     -2.63314     -1.52024      2.35188        -0.001501      0.011831     -0.003041
 -----------------------------------------------------------------------------------
    total drift:                               -0.000245      0.000170      0.000013
```

## Frequencies at the wave vectors that the supercell holds, in THz

(0.500, 0.000, 0.000): 1.72 1.77 2.91 3.61 4.01 4.18 4.66 4.80 5.32 5.45 6.14 6.25 6.67 7.07 8.60 13.01 13.06 13.69 13.71 13.73 13.77 14.68 17.03 17.87

(0.500, 0.000, 0.500): 2.62 2.62 3.32 3.32 3.84 3.84 5.17 5.17 6.07 6.07 6.84 6.84 9.35 9.35 9.68 9.68 10.81 10.81 14.05 14.05 14.07 14.07 19.03 19.03

(0.000, 0.000, 0.500): 3.07 3.07 3.07 3.07 4.17 4.17 5.76 5.76 5.76 5.76 6.29 6.29 9.61 9.61 9.61 9.61 10.52 10.52 14.02 14.02 14.02 14.02 19.51 19.51

Further known sources of error: the phonons' missing dipole–dipole term.
